# The removal of an element for S53: NiH2BrN

Its self-consistent runs, the preliminary ones and those for corrections included. Energies and band edges depend on the cutoff and k-points, and different programs and functionals share no zero
| Program | Functional | Cutoff (eV) | Cell | Å³/atom | k-points | Energy (eV) | Pressure (GPa) | Largest force (eV/Å) |
| --- | --- | --- | --- | --- | --- | --- | --- | --- |
| VASP | r2scan+rvv10 (spin) | 500 | Ni4N4Br4 | 20.502 | 6 | −129.12310 |  | 0.3506 |
| VASP | r2scan+rvv10 (spin) | 600 | Ni4N4Br4 | 19.172 | 18 | −129.69716 | −0.009 | 0.0047 |
| VASP | r2scan+rvv10 (spin) | 600 | Ni4N4Br4 | 19.174 | 18 | −129.69710 | 0.003 | 0.0028 |
| VASP | r2scan+rvv10 (spin) | 500 | Ni4N4Br4 | 20.606 | 6 | −126.82812 |  | 2.0146 |
| VASP | r2scan+rvv10 (spin) | 600 | Ni4N4Br4 | 16.598 | 9 | −128.57975 | −0.180 | 0.0050 |
| VASP | r2scan+rvv10 (spin) | 600 | Ni4N4Br4 | 16.498 | 9 | −128.57984 | 0.093 | 0.0151 |
| VASP | r2scan+rvv10 (spin) | 600 | Ni4N4Br4 | 16.605 | 9 | −128.54196 | −0.040 | 0.0210 |
| VASP | r2scan+rvv10 (spin) | 600 | Ni4N4Br4 | 16.604 | 18 | −128.55874 | −0.006 | 0.0156 |
| VASP | r2scan+rvv10 (spin) | 500 | Ni4N4Br4 | 19.172 | 18 | −129.55231 |  | 0.0105 |
| VASP | r2scan+rvv10 | 500 | Ni4N4Br4 | 19.172 | 18 | −129.55230 |  | 0.0132 |
| VASP | r2scan+rvv10 (spin) | 500 | Ni4N4Br4 | 19.172 | 27 | −129.57191 |  | 0.2116 |
| VASP | r2scan+rvv10 (spin) | 500 | Ni4N4Br4 | 19.172 | 18 | −129.55231 |  | 0.0102 |
| VASP | r2scan+rvv10 (spin) | 500 | Ni8N8Br8 | 19.172 | 12 | −259.09463 |  | 0.0531 |
| VASP | r2scan+rvv10 | 500 | Ni4N4Br4 | 19.172 | 17 | −129.54727 |  | 0.0476 |
| VASP | r2scan+rvv10 | 600 | Ni4N4Br4 | 19.207 | 27 | −129.70134 | 0.001 | 0.0025 |
| VASP | r2scan+rvv10 (spin) | 600 | Ni4N4Br4 | 19.198 | 27 | −129.72151 | 0.025 | 0.0044 |
| VASP | r2scan+rvv10 (spin) | 600 | Ni4N4Br4 | 19.216 | 24 | −129.71970 | −0.022 | 0.0010 |
| VASP | r2scan+rvv10 (spin) | 600 | Ni4N4Br4 | 19.179 | 46 | −129.71877 | −0.022 | 0.0195 |
| VASP | r2scan+rvv10 | 500 | Ni4N4Br4 | 16.604 | 18 | −128.08153 |  | 0.7798 |
| VASP | r2scan+rvv10 (spin) | 500 | Ni4N4Br4 | 16.604 | 18 | −128.41256 |  | 0.0268 |
| VASP | r2scan+rvv10 (spin) | 500 | Ni4N4Br4 | 16.604 | 21 | −128.71148 |  | 0.5406 |
| VASP | r2scan+rvv10 (spin) | 500 | Ni4N4Br4 | 16.604 | 18 | −128.41256 |  | 0.0209 |
| VASP | r2scan+rvv10 (spin) | 500 | Ni4N4Br4 | 16.604 | 27 | −128.50211 |  | 0.7766 |
| VASP | r2scan+rvv10 (spin) | 500 | Ni8N8Br8 | 16.604 | 12 | −256.72058 |  | 0.1096 |
| VASP | r2scan+rvv10 (spin) | 500 | Ni4N4Br4 | 16.604 | 19 | −128.40494 |  | 0.0840 |
| VASP | r2scan+rvv10 (spin) | 500 | Ni4N4Br4 | 16.604 | 27 | −128.47210 |  | 0.9658 |
| VASP | r2scan+rvv10 (spin) | 600 | Ni4N4Br4 | 16.604 | 36 | −128.55219 | −0.063 | 0.0150 |
| VASP | r2scan+rvv10 (spin) | 600 | Ni4N4Br4 | 19.452 | 27 | −129.93469 | −0.061 | 0.0092 |
| VASP | r2scan+rvv10 (spin) | 600 | Ni4N4Br4 | 19.393 | 13 | −129.93402 | 0.000 | 0.0103 |
| VASP | r2scan+rvv10 (spin) | 600 | Ni4N4Br4 | 16.918 | 18 | −128.91277 | −0.020 | 0.0055 |
| VASP | r2scan+rvv10 (spin) | 600 | Ni4N4Br4 | 16.914 | 27 | −128.91267 | 0.037 | 0.0146 |
| VASP | r2scan+rvv10 (spin) | 600 | Ni4N4Br4 | 16.968 | 24 | −128.91236 | −0.002 | 0.0045 |
| VASP | r2scan+rvv10 (spin) | 600 | Ni4N4Br4 | 19.393 | 25 | −129.93448 | 0.013 | 0.0105 |
| VASP | r2scan+rvv10 (spin) | 500 | Ni4N4Br4 | 20.606 | 18 | −126.81568 |  | 2.0164 |
| VASP | r2scan+rvv10 (spin) | 500 | Ni4N4Br4 | 20.606 | 18 | −126.22906 |  | 2.0974 |
| VASP | r2scan+rvv10 (spin) | 500 | Ni4N4Br4 | 20.606 | 21 | −127.31847 |  | 1.7297 |
| VASP | r2scan+rvv10 (spin) | 500 | Ni4N4Br4 | 20.176 | 18 | −127.36923 |  | 1.6077 |
| VASP | r2scan+rvv10 (spin) | 500 | Ni4N4Br4 | 20.176 | 18 | −127.36923 |  | 1.6084 |
| VASP | r2scan+rvv10 (spin) | 500 | Ni4N4Br4 | 20.176 | 21 | −127.52974 |  | 0.8423 |
| VASP | r2scan+rvv10 (spin) | 500 | Ni8N8Br8 | 20.176 | 12 | −254.80477 |  | 1.5817 |
| VASP | r2scan+rvv10 (spin) | 500 | Ni4N4Br4 | 20.176 | 17 | −127.37334 |  | 1.5888 |
| VASP | r2scan+rvv10 (spin) | 500 | Ni4N4Br4 | 20.176 | 27 | −127.42505 |  | 1.0890 |
| VASP | r2scan+rvv10 (spin) | 600 | Ni4N4Br4 | 19.201 | 18 | −129.69729 | 0.038 | 0.0194 |
| VASP | r2scan+rvv10 (spin) | 600 | Ni4N4Br4 | 19.204 | 18 | −129.69741 | 0.015 | 0.0041 |
| VASP | r2scan+rvv10 | 600 | Ni4N4Br4 | 19.193 | 18 | −129.69760 | 0.010 | 0.0003 |
| VASP | r2scan+rvv10 | 600 | Ni4N4Br4 | 17.032 | 18 | −128.34911 | 0.032 | 0.0084 |
| VASP | r2scan+rvv10 (spin) | 600 | Ni4N4Br4 | 16.942 | 21 | −128.91421 | 0.051 | 0.0194 |
| VASP | r2scan+rvv10 (spin) | 600 | Ni4N4Br4 | 16.956 | 18 | −128.91479 | −0.007 | 0.0047 |
| VASP | r2scan+rvv10 (spin) | 600 | Ni8N8Br8 | 19.162 | 12 | −259.38232 | 0.052 | 0.0016 |
| VASP | r2scan+rvv10 (spin) | 600 | Ni8N8Br8 | 19.206 | 12 | −259.38376 | −0.034 | 0.0117 |
| VASP | r2scan+rvv10 | 600 | Ni8N8Br8 | 19.201 | 12 | −259.38355 | 0.004 | 0.0035 |
| VASP | r2scan+rvv10 (spin) | 600 | Ni4N4Br4 | 16.915 | 30 | −128.91690 | −0.016 | 0.0034 |
| VASP | r2scan+rvv10 (spin) | 500 | Ni4N4Br4 | 19.393 | 27 | −129.24610 |  | 0.8016 |
| VASP | r2scan+rvv10 (spin) | 500 | Ni4N4Br4 | 19.393 | 27 | −129.44973 |  | 0.3205 |
| VASP | r2scan+rvv10 (spin) | 500 | Ni4N4Br4 | 20.176 | 8 | −127.38495 |  | 1.5515 |
| VASP | r2scan+rvv10 (spin) | 600 | Ni4N4Br4 | 19.195 | 27 | −129.69716 | −0.005 | 0.0049 |
| VASP | r2scan+rvv10 (spin) | 600 | Ni4N4Br4 | 19.232 | 27 | −129.69784 | 0.060 | 0.0156 |
| VASP | r2scan+rvv10 | 600 | Ni4N4Br4 | 19.210 | 25 | −129.69237 | 0.010 | 0.0020 |
| VASP | r2scan+rvv10 (spin) | 500 | N4 | 22.291 | 15 | −36.05273 |  | 0.8849 |
| VASP | r2scan+rvv10 | 600 | N4 | 20.298 | 9 | −36.10098 | 0.019 | 0.0264 |
| VASP | r2scan+rvv10 | 600 | N4 | 20.020 | 9 | −36.10134 | 0.048 | 0.0305 |
| VASP | r2scan+rvv10 | 600 | N4 | 20.020 | 39 | −36.10165 | −0.016 | 0.0299 |
| VASP | r2scan+rvv10 (spin) | 500 | Ni1Br2 | 25.353 | 10 | −40.55010 |  | 0.0350 |
| VASP | r2scan+rvv10 (spin) | 600 | Ni1Br2 | 23.473 | 8 | −40.60236 | 0.033 | 0.0010 |
| VASP | r2scan+rvv10 (spin) | 600 | Ni1Br2 | 23.467 | 8 | −40.60229 | 0.014 | 0.0005 |
| VASP | r2scan+rvv10 | 500 | Ni1Br2 | 23.467 | 10 | −39.26828 |  | 0.2086 |
| VASP | r2scan+rvv10 (spin) | 500 | Ni1Br2 | 23.467 | 10 | −40.57282 |  | 0.0015 |
| VASP | r2scan+rvv10 (spin) | 500 | Ni2Br4 | 23.467 | 13 | −81.10075 |  | 0.0210 |
| VASP | r2scan+rvv10 (spin) | 500 | Ni2Br4 | 23.467 | 8 | −81.15532 |  | 0.0036 |
| VASP | r2scan+rvv10 (spin) | 500 | Ni1Br2 | 23.467 | 16 | −40.57291 |  | 0.0016 |
| VASP | r2scan+rvv10 (spin) | 500 | Ni2Br4 | 23.467 | 21 | −81.11106 |  | 0.0244 |
| VASP | r2scan+rvv10 (spin) | 500 | Ni1Br2 | 23.467 | 20 | −40.57288 |  | 0.0020 |
| VASP | r2scan+rvv10 (spin) | 600 | Ni2Br4 | 23.467 | 20 | −81.21481 | −0.038 | 0.0112 |
| VASP | r2scan+rvv10 (spin) | 500 | Ni1Br2 | 25.152 | 12 | −40.55030 |  | 0.0146 |
| VASP | r2scan+rvv10 (spin) | 600 | Ni1Br2 | 23.407 | 12 | −40.59952 | 0.015 | 0.0000 |
| VASP | r2scan+rvv10 | 500 | Ni1Br2 | 23.407 | 12 | −39.35228 |  | 0.3111 |
| VASP | r2scan+rvv10 (spin) | 500 | Ni1Br2 | 23.407 | 12 | −40.56935 |  | 0.0001 |
| VASP | r2scan+rvv10 (spin) | 500 | Ni2Br4 | 23.407 | 13 | −81.10268 |  | 0.0183 |
| VASP | r2scan+rvv10 (spin) | 500 | Ni1Br2 | 23.407 | 14 | −40.57151 |  | 0.0003 |
| VASP | r2scan+rvv10 (spin) | 500 | Ni2Br4 | 23.407 | 7 | −81.15143 |  | 0.0016 |
| VASP | r2scan+rvv10 (spin) | 500 | Ni2Br4 | 23.407 | 16 | −81.10602 |  | 0.0207 |
| VASP | r2scan+rvv10 (spin) | 600 | Ni2Br4 | 23.407 | 25 | −81.21319 | −0.022 | 0.0086 |
| VASP | r2scan+rvv10 (spin) | 500 | Ni6N2 | 9.614 | 12 | −91.99659 |  | 0.0192 |
| VASP | r2scan+rvv10 | 600 | Ni6N2 | 9.503 | 15 | −92.21552 | 0.015 | 0.0067 |
| VASP | r2scan+rvv10 (spin) | 500 | Ni6N2 | 9.503 | 40 | −92.00866 |  | 0.0141 |
| VASP | r2scan+rvv10 | 500 | Ni6N2 | 9.503 | 40 | −92.00866 |  | 0.0079 |
| VASP | r2scan+rvv10 | 600 | Ni6N2 | 9.503 | 72 | −92.22037 | 0.060 | 0.0053 |
| VASP | r2scan+rvv10 (spin) | 500 | Ni1Br2 | 26.521 | 21 | −40.52518 |  | 0.0137 |
| VASP | r2scan+rvv10 (spin) | 600 | Ni1Br2 | 23.569 | 18 | −40.59918 | −0.061 | 0.0003 |
| VASP | r2scan+rvv10 (spin) | 600 | Ni1Br2 | 23.463 | 18 | −40.59903 | 0.004 | 0.0001 |
| VASP | r2scan+rvv10 | 500 | Ni1Br2 | 23.463 | 21 | −39.32869 |  | 0.2966 |
| VASP | r2scan+rvv10 (spin) | 500 | Ni1Br2 | 23.463 | 21 | −40.57114 |  | 0.0008 |
| VASP | r2scan+rvv10 (spin) | 500 | Ni2Br4 | 23.463 | 19 | −81.10440 |  | 0.0180 |
| VASP | r2scan+rvv10 (spin) | 500 | Ni1Br2 | 23.463 | 25 | −40.57196 |  | 0.0004 |
| VASP | r2scan+rvv10 (spin) | 500 | Ni2Br4 | 23.463 | 12 | −81.15074 |  | 0.0031 |
| VASP | r2scan+rvv10 (spin) | 500 | Ni2Br4 | 23.463 | 20 | −81.10540 |  | 0.0206 |
| VASP | r2scan+rvv10 (spin) | 500 | Ni1Br2 | 23.463 | 26 | −40.57124 |  | 0.0005 |
| VASP | r2scan+rvv10 (spin) | 600 | Ni2Br4 | 23.273 | 9 | −81.21220 | −0.005 | 0.0020 |
| VASP | r2scan+rvv10 (spin) | 600 | Ni2Br4 | 23.273 | 50 | −81.21321 | 0.052 | 0.0008 |
| VASP | r2scan+rvv10 (spin) | 500 | Ni1Br2 | 26.521 | 53 | −40.52609 |  | 0.0137 |
| VASP | r2scan+rvv10 (spin) | 500 | Ni2Br4 | 26.521 | 34 | −81.00980 |  | 0.0272 |
| VASP | r2scan+rvv10 (spin) | 500 | Ni1Br2 | 26.521 | 60 | −40.52617 |  | 0.0138 |
| VASP | r2scan+rvv10 (spin) | 500 | Ni4N4Br4 | 16.750 | 14 | −139.67436 |  | 0.9187 |
| VASP | r2scan+rvv10 (spin) | 600 | Ni4N4Br4 | 16.118 | 26 | −139.90976 | −0.000 | 0.0147 |
| VASP | r2scan+rvv10 (spin) | 500 | Ni4N4Br4 | 19.393 | 8 | −129.43581 |  | 0.3028 |
| VASP | r2scan+rvv10 (spin) | 600 | Ni4N4Br4 | 20.108 | 12 | −129.92148 | 0.014 | 0.0196 |
| VASP | r2scan+rvv10 (spin) | 600 | Ni4N4Br4 | 20.177 | 12 | −129.92172 | 0.008 | 0.0156 |
| VASP | r2scan+rvv10 (spin) | 600 | Ni4N4Br4 | 19.393 | 25 | −129.93448 | −0.005 | 0.0097 |
